# A comparison of methods: CaAlSClO

The nominal charges in CaAlSClO are Ca +2, Al +3, S -2, Cl -1 and O -2.

VASP's OUTCAR for polymorph S1, relaxed in r2SCAN+D3(BJ)
  FREE ENERGIE OF THE ION-ELECTRON SYSTEM (eV)
  ---------------------------------------------------
  free  energy   TOTEN  =      -208.44179086 eV
  energy  without entropy=     -208.44179086  energy(sigma->0) =     -208.44179086
 Edisp (eV)   -1.99410
  in kB      -0.64314    -0.56277    -0.51386    -0.00000    -0.00000    -0.01098
  external pressure =       -0.57 kB  Pullay stress =        0.00 kB
 VOLUME and BASIS-vectors are now :
 -----------------------------------------------------------------------------
  energy-cutoff  :      600.00
  volume of cell :      448.89
      direct lattice vectors                 reciprocal lattice vectors
    -0.000000000 -5.474021383 -0.000000000    -0.071183762 -0.182681055 -0.007596339
    -7.023616381  2.737010691 -0.004286915    -0.142367524  0.000000000 -0.015192679
     1.245865460 -0.000000000-11.674753531     0.000052277  0.000000000 -0.085649334
  length of vectors
     5.474021383  7.538065599 11.741041298     0.196207034  0.143175868  0.085649350

VASP's OUTCAR for polymorph S1, relaxed in r2SCAN+D4
  FREE ENERGIE OF THE ION-ELECTRON SYSTEM (eV)
  ---------------------------------------------------
  free  energy   TOTEN  =      -208.06608737 eV
  energy  without entropy=     -208.06608737  energy(sigma->0) =     -208.06608737
  Edisp (eV):   -1.61107
  in kB      -0.44693    -0.36337    -0.32159     0.00000    -0.00000    -0.00513
  external pressure =       -0.38 kB  Pullay stress =        0.00 kB
 VOLUME and BASIS-vectors are now :
 -----------------------------------------------------------------------------
  energy-cutoff  :      600.00
  volume of cell :      450.80
      direct lattice vectors                 reciprocal lattice vectors
     0.000000000 -5.477937005 -0.000000000    -0.071069650 -0.182550475 -0.007523777
    -7.034296610  2.738968502 -0.009968805    -0.142139300  0.000000000 -0.015047554
     1.238316950 -0.000000000-11.697150498     0.000121137  0.000000000 -0.085478082
  length of vectors
     5.477937005  7.548733446 11.762514980     0.196041266  0.142933584  0.085478168

VASP's OUTCAR for polymorph S1, relaxed in r2SCAN+rVV10
  FREE ENERGIE OF THE ION-ELECTRON SYSTEM (eV)
  ---------------------------------------------------
  free  energy   TOTEN  =      -202.45756718 eV
  energy  without entropy=     -202.45756718  energy(sigma->0) =     -202.45756718
  in kB      -0.79706    -0.79296    -0.87661    -0.00000    -0.00000    -0.03055
  external pressure =       -0.82 kB  Pullay stress =        0.00 kB
 VOLUME and BASIS-vectors are now :
 -----------------------------------------------------------------------------
  energy-cutoff  :      600.00
  volume of cell :      449.69
      direct lattice vectors                 reciprocal lattice vectors
     0.000000000 -5.480160592 -0.000000000    -0.071217487 -0.182476404 -0.007450688
    -7.022637207  2.740080296  0.018061720    -0.142434973  0.000000000 -0.014901376
     1.222770939 -0.000000000-11.687870049    -0.000220110  0.000000000 -0.085581816
  length of vectors
     5.480160592  7.538288904 11.751658396     0.196023165  0.143212334  0.085582099

VASP's OUTCAR for polymorph S2, relaxed in r2SCAN+D3(BJ)
  FREE ENERGIE OF THE ION-ELECTRON SYSTEM (eV)
  ---------------------------------------------------
  free  energy   TOTEN  =      -625.66832389 eV
  energy  without entropy=     -625.66832389  energy(sigma->0) =     -625.66832389
 Edisp (eV)   -6.45199
  in kB      -0.61711    -0.89699    -0.06592     0.10771     0.10845     0.06949
  external pressure =       -0.53 kB  Pullay stress =        0.00 kB
 VOLUME and BASIS-vectors are now :
 -----------------------------------------------------------------------------
  energy-cutoff  :      600.00
  volume of cell :     1254.42
      direct lattice vectors                 reciprocal lattice vectors
     7.374373858  0.000294349 -0.001969086     0.135609854  0.029377286  0.023567200
    -2.403446170 11.098205000 -0.004419634     0.000000131  0.090110249  0.013960540
    -2.149479473 -2.374848957 15.328813737     0.000017420  0.000029754  0.065243673
  length of vectors
     7.374374126 11.355471247 15.659907412     0.140742567  0.091185271  0.065243682

VASP's OUTCAR for polymorph S2, relaxed in r2SCAN+D4
  FREE ENERGIE OF THE ION-ELECTRON SYSTEM (eV)
  ---------------------------------------------------
  free  energy   TOTEN  =      -624.42359006 eV
  energy  without entropy=     -624.42359006  energy(sigma->0) =     -624.42359006
  Edisp (eV):   -5.17513
  in kB      -0.82085    -1.03394    -0.24506     0.13523     0.07380     0.03614
  external pressure =       -0.70 kB  Pullay stress =        0.00 kB
 VOLUME and BASIS-vectors are now :
 -----------------------------------------------------------------------------
  energy-cutoff  :      600.00
  volume of cell :     1262.41
      direct lattice vectors                 reciprocal lattice vectors
     7.386270068 -0.000929177  0.000002988     0.135390015  0.029363671  0.023456115
    -2.409165214 11.113619401 -0.006810368     0.000011315  0.089990675  0.013927482
    -2.148449787 -2.380110039 15.380526955    -0.000000021  0.000039841  0.065023441
  length of vectors
     7.386270127 11.371748309 15.711186133     0.140509326  0.091062047  0.065023453

VASP's OUTCAR for polymorph S2, relaxed in r2SCAN+rVV10
  FREE ENERGIE OF THE ION-ELECTRON SYSTEM (eV)
  ---------------------------------------------------
  free  energy   TOTEN  =      -607.77895404 eV
  energy  without entropy=     -607.77895404  energy(sigma->0) =     -607.77895404
  in kB      -0.93344    -1.21087    -0.39173     0.13450     0.08607     0.04918
  external pressure =       -0.85 kB  Pullay stress =        0.00 kB
 VOLUME and BASIS-vectors are now :
 -----------------------------------------------------------------------------
  energy-cutoff  :      600.00
  volume of cell :     1257.81
      direct lattice vectors                 reciprocal lattice vectors
     7.382056657  0.002919072  0.000925922     0.135449029  0.029400328  0.023515212
    -2.410785738 11.107391840 -0.000951781    -0.000037342  0.090023223  0.013903724
    -2.148515735 -2.369868617 15.338551329    -0.000008179  0.000003811  0.065194648
  length of vectors
     7.382057292 11.366003795 15.668553028     0.140583726  0.091090590  0.065194649

VASP's OUTCAR for polymorph S3, relaxed in r2SCAN+D3(BJ)
  FREE ENERGIE OF THE ION-ELECTRON SYSTEM (eV)
  ---------------------------------------------------
  free  energy   TOTEN  =      -625.53356950 eV
  energy  without entropy=     -625.53356950  energy(sigma->0) =     -625.53356950
 Edisp (eV)   -6.47945
  in kB      -1.21749    -0.73640    -0.73038     0.00038     0.03304    -0.01446
  external pressure =       -0.89 kB  Pullay stress =        0.00 kB
 VOLUME and BASIS-vectors are now :
 -----------------------------------------------------------------------------
  energy-cutoff  :      600.00
  volume of cell :     1248.82
      direct lattice vectors                 reciprocal lattice vectors
     7.360322331  0.002215049 -0.001651515     0.135872036 -0.029360614 -0.001850894
     2.402467513 11.118171347 -0.004422412    -0.000033765  0.089938270 -0.029854387
     1.302526562  5.065745168 15.259411432     0.000014696  0.000022888  0.065524474
  length of vectors
     7.360322849 11.374779286 16.130963605     0.139020436  0.094763801  0.065524480

VASP's OUTCAR for polymorph S3, relaxed in r2SCAN+D4
  FREE ENERGIE OF THE ION-ELECTRON SYSTEM (eV)
  ---------------------------------------------------
  free  energy   TOTEN  =      -624.27948061 eV
  energy  without entropy=     -624.27948061  energy(sigma->0) =     -624.27948061
  Edisp (eV):   -5.19649
  in kB      -0.93222    -0.51625    -0.40337     0.00579     0.01768     0.01261
  external pressure =       -0.62 kB  Pullay stress =        0.00 kB
 VOLUME and BASIS-vectors are now :
 -----------------------------------------------------------------------------
  energy-cutoff  :      600.00
  volume of cell :     1255.95
      direct lattice vectors                 reciprocal lattice vectors
     7.370839132  0.003821668 -0.001856428     0.135684516 -0.029352923 -0.001850399
     2.408322022 11.133012504 -0.007810031    -0.000054057  0.089813779 -0.029738858
     1.305072465  5.068003424 15.303411747     0.000016432  0.000042275  0.065329504
  length of vectors
     7.370840357 11.390524280 16.173505617     0.138835536  0.094609289  0.065329520

VASP's OUTCAR for polymorph S3, relaxed in r2SCAN+rVV10
  FREE ENERGIE OF THE ION-ELECTRON SYSTEM (eV)
  ---------------------------------------------------
  free  energy   TOTEN  =      -607.64793097 eV
  energy  without entropy=     -607.64793097  energy(sigma->0) =     -607.64793097
  in kB      -1.21146    -0.67799    -0.77910     0.07578     0.10182    -0.14449
  external pressure =       -0.89 kB  Pullay stress =        0.00 kB
 VOLUME and BASIS-vectors are now :
 -----------------------------------------------------------------------------
  energy-cutoff  :      600.00
  volume of cell :     1250.92
      direct lattice vectors                 reciprocal lattice vectors
     7.365926033 -0.006608899 -0.003774384     0.135732867 -0.029421506 -0.001933230
     2.410929493 11.122811622 -0.003878826     0.000065322  0.089880740 -0.029899907
     1.317792550  5.076567335 15.263315277     0.000033581  0.000015566  0.065508489
  length of vectors
     7.365929965 11.381104272 16.139296959     0.138898429  0.094723577  0.065508500

VASP's OUTCAR for polymorph S5, relaxed in r2SCAN+D3(BJ)
  FREE ENERGIE OF THE ION-ELECTRON SYSTEM (eV)
  ---------------------------------------------------
  free  energy   TOTEN  =      -625.51009163 eV
  energy  without entropy=     -625.51009163  energy(sigma->0) =     -625.51009163
 Edisp (eV)   -6.51227
  in kB      -0.97225    -0.48963    -0.39315    -0.01157     0.03555    -0.02446
  external pressure =       -0.62 kB  Pullay stress =        0.00 kB
 VOLUME and BASIS-vectors are now :
 -----------------------------------------------------------------------------
  energy-cutoff  :      600.00
  volume of cell :     1240.55
      direct lattice vectors                 reciprocal lattice vectors
     7.394430834  0.001794004  0.002456477     0.135243912 -0.029936965  0.000796897
     2.453836711 11.085364737 -0.005391579    -0.000011290  0.090196021 -0.031885337
     1.095000148  5.349608999 15.132381540    -0.000021958  0.000036996  0.066071961
  length of vectors
     7.394431460 11.353706664 16.087458247     0.138519936  0.095666071  0.066071975

VASP's OUTCAR for polymorph S5, relaxed in r2SCAN+D4
  FREE ENERGIE OF THE ION-ELECTRON SYSTEM (eV)
  ---------------------------------------------------
  free  energy   TOTEN  =      -624.22756394 eV
  energy  without entropy=     -624.22756394  energy(sigma->0) =     -624.22756394
  Edisp (eV):   -5.16521
  in kB      -4.69367    -4.18341    -4.27017     0.01157    -0.03237     0.05299
  external pressure =       -4.38 kB  Pullay stress =        0.00 kB
 VOLUME and BASIS-vectors are now :
 -----------------------------------------------------------------------------
  energy-cutoff  :      600.00
  volume of cell :     1262.83
      direct lattice vectors                 reciprocal lattice vectors
     7.425461960 -0.000289142 -0.002784861     0.134670830 -0.029756286  0.000621829
     2.456743176 11.118779788  0.003125822    -0.000008327  0.089948633 -0.031540612
     1.114571480  5.363987202 15.296914250     0.000024519 -0.000023798  0.065379220
  length of vectors
     7.425462488 11.386960120 16.248391116     0.137920469  0.095318240  0.065379229

VASP's OUTCAR for polymorph S5, relaxed in r2SCAN+rVV10
  FREE ENERGIE OF THE ION-ELECTRON SYSTEM (eV)
  ---------------------------------------------------
  free  energy   TOTEN  =      -607.63506268 eV
  energy  without entropy=     -607.63506268  energy(sigma->0) =     -607.63506268
  in kB      -1.34114    -0.72095    -0.81723    -0.02333    -0.04013    -0.05044
  external pressure =       -0.96 kB  Pullay stress =        0.00 kB
 VOLUME and BASIS-vectors are now :
 -----------------------------------------------------------------------------
  energy-cutoff  :      600.00
  volume of cell :     1243.25
      direct lattice vectors                 reciprocal lattice vectors
     7.403160559 -0.003153474 -0.002399261     0.135064953 -0.029941406  0.000813494
     2.458766687 11.091425349 -0.000419233     0.000028056  0.090152312 -0.031923128
     1.097152085  5.360557153 15.139412302     0.000021406 -0.000002249  0.066052007
  length of vectors
     7.403161619 11.360688802 16.097860744     0.138346272  0.095637473  0.066052011

VASP's OUTCAR for polymorph S4, relaxed in r2SCAN+D3(BJ)
  FREE ENERGIE OF THE ION-ELECTRON SYSTEM (eV)
  ---------------------------------------------------
  free  energy   TOTEN  =      -625.51861355 eV
  energy  without entropy=     -625.51861355  energy(sigma->0) =     -625.51861355
 Edisp (eV)   -6.39060
  in kB      -1.17391    -0.85489    -0.24403     0.15126     0.01804    -0.00050
  external pressure =       -0.76 kB  Pullay stress =        0.00 kB
 VOLUME and BASIS-vectors are now :
 -----------------------------------------------------------------------------
  energy-cutoff  :      600.00
  volume of cell :     1265.76
      direct lattice vectors                 reciprocal lattice vectors
     7.353630602  0.003636200  0.001115596     0.135966347  0.032934286  0.030435559
    -2.719378498 11.219435547  0.007880893    -0.000045388  0.089113918  0.008719550
    -3.069542362 -1.502389174 15.338458859    -0.000009866 -0.000048182  0.065188904
  length of vectors
     7.353631585 11.544297965 15.714565973     0.143170660  0.089539505  0.065188923

VASP's OUTCAR for polymorph S4, relaxed in r2SCAN+D4
  FREE ENERGIE OF THE ION-ELECTRON SYSTEM (eV)
  ---------------------------------------------------
  free  energy   TOTEN  =      -624.28764746 eV
  energy  without entropy=     -624.28764746  energy(sigma->0) =     -624.28764746
  Edisp (eV):   -5.13616
  in kB      -1.15222    -0.80193    -0.23355     0.12587     0.00167     0.00794
  external pressure =       -0.73 kB  Pullay stress =        0.00 kB
 VOLUME and BASIS-vectors are now :
 -----------------------------------------------------------------------------
  energy-cutoff  :      600.00
  volume of cell :     1271.75
      direct lattice vectors                 reciprocal lattice vectors
     7.363285122  0.004503634  0.002908453     0.135776840  0.032889064  0.030358297
    -2.721632207 11.234625957  0.001261124    -0.000057889  0.088995523  0.008749086
    -3.070014294 -1.512979097 15.369679900    -0.000025689 -0.000013526  0.065056701
  length of vectors
     7.363287073 11.559589260 15.746147267     0.142963866  0.089424566  0.065056708

VASP's OUTCAR for polymorph S4, relaxed in r2SCAN+rVV10
  FREE ENERGIE OF THE ION-ELECTRON SYSTEM (eV)
  ---------------------------------------------------
  free  energy   TOTEN  =      -607.62117431 eV
  energy  without entropy=     -607.62117431  energy(sigma->0) =     -607.62117431
  in kB      -1.29232    -1.08166    -0.44089     0.29226     0.03571    -0.02776
  external pressure =       -0.94 kB  Pullay stress =        0.00 kB
 VOLUME and BASIS-vectors are now :
 -----------------------------------------------------------------------------
  energy-cutoff  :      600.00
  volume of cell :     1269.31
      direct lattice vectors                 reciprocal lattice vectors
     7.361035765  0.000685039 -0.004449905     0.135865756  0.032978291  0.030400835
    -2.728713115 11.233721213  0.008872871    -0.000002941  0.089010003  0.008837213
    -3.064793446 -1.524137158 15.350365086     0.000039388 -0.000041890  0.065148735
  length of vectors
     7.361037142 11.560382618 15.727353916     0.143077888  0.089447622  0.065148761

VASP's OUTCAR for polymorph S6, relaxed in r2SCAN+D3(BJ)
  FREE ENERGIE OF THE ION-ELECTRON SYSTEM (eV)
  ---------------------------------------------------
  free  energy   TOTEN  =      -625.44528699 eV
  energy  without entropy=     -625.44528699  energy(sigma->0) =     -625.44528699
 Edisp (eV)   -6.47997
  in kB      -1.26218    -1.53653    -0.56418    -0.16665    -0.08879    -0.00120
  external pressure =       -1.12 kB  Pullay stress =        0.00 kB
 VOLUME and BASIS-vectors are now :
 -----------------------------------------------------------------------------
  energy-cutoff  :      600.00
  volume of cell :     1249.21
      direct lattice vectors                 reciprocal lattice vectors
     7.364502831  0.002036706  0.000898905     0.135795508 -0.028905161 -0.008380671
     2.358381269 11.077596050  0.006907416    -0.000023172  0.090286411 -0.014728861
     1.477062578  2.498796583 15.315043427    -0.000007960 -0.000039025  0.065302412
  length of vectors
     7.364503167 11.325861740 15.587695577     0.139090489  0.091479920  0.065302424

VASP's OUTCAR for polymorph S6, relaxed in r2SCAN+D4
  FREE ENERGIE OF THE ION-ELECTRON SYSTEM (eV)
  ---------------------------------------------------
  free  energy   TOTEN  =      -624.19235053 eV
  energy  without entropy=     -624.19235053  energy(sigma->0) =     -624.19235053
  Edisp (eV):   -5.19689
  in kB      -0.87860    -1.16622    -0.16597    -0.16356    -0.04508     0.00691
  external pressure =       -0.74 kB  Pullay stress =        0.00 kB
 VOLUME and BASIS-vectors are now :
 -----------------------------------------------------------------------------
  energy-cutoff  :      600.00
  volume of cell :     1256.90
      direct lattice vectors                 reciprocal lattice vectors
     7.373451023  0.003215574  0.002444475     0.135637079 -0.028882512 -0.008381498
     2.363015954 11.095055703  0.007098926    -0.000034448  0.090146964 -0.014676556
     1.482465081  2.502452968 15.367193323    -0.000021560 -0.000037049  0.065081805
  length of vectors
     7.373452129 11.343903906 15.640032103     0.138931157  0.091333880  0.065081819

VASP's OUTCAR for polymorph S6, relaxed in r2SCAN+rVV10
  FREE ENERGIE OF THE ION-ELECTRON SYSTEM (eV)
  ---------------------------------------------------
  free  energy   TOTEN  =      -607.55898158 eV
  energy  without entropy=     -607.55898158  energy(sigma->0) =     -607.55898158
  in kB      -1.14709    -1.67033    -0.47761    -0.22058    -0.14338     0.08355
  external pressure =       -1.10 kB  Pullay stress =        0.00 kB
 VOLUME and BASIS-vectors are now :
 -----------------------------------------------------------------------------
  energy-cutoff  :      600.00
  volume of cell :     1252.07
      direct lattice vectors                 reciprocal lattice vectors
     7.371458518 -0.003826208  0.000431213     0.135643850 -0.028908911 -0.008407254
     2.363296201 11.084517209  0.014900936     0.000047683  0.090225316 -0.014546723
     1.476284858  2.470045867 15.325173706    -0.000003863 -0.000086914  0.065266496
  length of vectors
     7.371459523 11.333662812 15.592994988     0.138944813  0.091390465  0.065266554

VASP's OUTCAR for polymorph S7, relaxed in r2SCAN+D3(BJ)
  FREE ENERGIE OF THE ION-ELECTRON SYSTEM (eV)
  ---------------------------------------------------
  free  energy   TOTEN  =      -625.40159506 eV
  energy  without entropy=     -625.40159506  energy(sigma->0) =     -625.40159506
 Edisp (eV)   -6.38516
  in kB      -0.74355    -0.86670    -0.14690     0.11648    -0.09412    -0.05141
  external pressure =       -0.59 kB  Pullay stress =        0.00 kB
 VOLUME and BASIS-vectors are now :
 -----------------------------------------------------------------------------
  energy-cutoff  :      600.00
  volume of cell :     1269.63
      direct lattice vectors                 reciprocal lattice vectors
     7.454519647  0.001255832 -0.004499762     0.134160945  0.030527813  0.031943206
    -2.521072477 11.073434252  0.005689238    -0.000011233  0.090300276  0.006592797
    -3.406685044 -1.123435632 15.381678275     0.000039252 -0.000024469  0.065019318
  length of vectors
     7.454521111 11.356794660 15.794417912     0.141249690  0.090540626  0.065019334

VASP's OUTCAR for polymorph S7, relaxed in r2SCAN+D4
  FREE ENERGIE OF THE ION-ELECTRON SYSTEM (eV)
  ---------------------------------------------------
  free  energy   TOTEN  =      -624.17706429 eV
  energy  without entropy=     -624.17706429  energy(sigma->0) =     -624.17706429
  Edisp (eV):   -5.13210
  in kB      -0.68539    -0.80820    -0.11178     0.11830    -0.08511    -0.04402
  external pressure =       -0.54 kB  Pullay stress =        0.00 kB
 VOLUME and BASIS-vectors are now :
 -----------------------------------------------------------------------------
  energy-cutoff  :      600.00
  volume of cell :     1277.00
      direct lattice vectors                 reciprocal lattice vectors
     7.464150236 -0.000046885 -0.003072748     0.133987011  0.030503065  0.031810600
    -2.526267664 11.088884113  0.007610719     0.000003264  0.090176646  0.006552627
    -3.407932000 -1.121032667 15.429245228     0.000026682 -0.000038406  0.064815087
  length of vectors
     7.464150869 11.373013546 15.840843508     0.141049177  0.090414404  0.064815104

VASP's OUTCAR for polymorph S7, relaxed in r2SCAN+rVV10
  FREE ENERGIE OF THE ION-ELECTRON SYSTEM (eV)
  ---------------------------------------------------
  free  energy   TOTEN  =      -607.51030021 eV
  energy  without entropy=     -607.51030021  energy(sigma->0) =     -607.51030021
  in kB      -1.06508    -1.38263    -0.67464     0.17231     0.01135    -0.06287
  external pressure =       -1.04 kB  Pullay stress =        0.00 kB
 VOLUME and BASIS-vectors are now :
 -----------------------------------------------------------------------------
  energy-cutoff  :      600.00
  volume of cell :     1272.77
      direct lattice vectors                 reciprocal lattice vectors
     7.459557755  0.002721634 -0.013093408     0.134100515  0.030590876  0.031603277
    -2.528694179 11.083615575  0.001318975    -0.000021339  0.090217613  0.006595926
    -3.372077325 -1.126646446 15.399112264     0.000114024  0.000018283  0.064965115
  length of vectors
     7.459569742 11.368413707 15.804205017     0.141129433  0.090458413  0.064965217

VASP's OUTCAR for polymorph S8, relaxed in r2SCAN+D3(BJ)
  FREE ENERGIE OF THE ION-ELECTRON SYSTEM (eV)
  ---------------------------------------------------
  free  energy   TOTEN  =      -625.45853099 eV
  energy  without entropy=     -625.45853099  energy(sigma->0) =     -625.45853099
 Edisp (eV)   -6.46537
  in kB      -1.34758    -0.63257    -0.69623     0.01905    -0.00539    -0.01588
  external pressure =       -0.89 kB  Pullay stress =        0.00 kB
 VOLUME and BASIS-vectors are now :
 -----------------------------------------------------------------------------
  energy-cutoff  :      600.00
  volume of cell :     1249.92
      direct lattice vectors                 reciprocal lattice vectors
     7.502562809 -0.001082433  0.001462533     0.133289717  0.028495285  0.011191401
    -2.350712631 10.994833357  0.002226081     0.000006402  0.090946201  0.034467324
    -0.044571089 -5.742209726 15.151522859    -0.000012867 -0.000016112  0.065993822
  length of vectors
     7.502563029 11.243318699 16.203197340     0.136760292  0.097258459  0.065993825

VASP's OUTCAR for polymorph S8, relaxed in r2SCAN+D4
  FREE ENERGIE OF THE ION-ELECTRON SYSTEM (eV)
  ---------------------------------------------------
  free  energy   TOTEN  =      -624.20646890 eV
  energy  without entropy=     -624.20646890  energy(sigma->0) =     -624.20646890
  Edisp (eV):   -5.18620
  in kB      -1.08307    -0.42263    -0.42130     0.00578    -0.01731     0.00866
  external pressure =       -0.64 kB  Pullay stress =        0.00 kB
 VOLUME and BASIS-vectors are now :
 -----------------------------------------------------------------------------
  energy-cutoff  :      600.00
  volume of cell :     1256.55
      direct lattice vectors                 reciprocal lattice vectors
     7.511463031 -0.001560646  0.004211631     0.133129548  0.028461493  0.011097231
    -2.354200017 11.009183081  0.006830030    -0.000000378  0.090811885  0.034325361
    -0.038713701 -5.742099681 15.191417142    -0.000036908 -0.000048719  0.065808134
  length of vectors
     7.511464374 11.258082274 16.240454497     0.136589464  0.097082588  0.065808163

VASP's OUTCAR for polymorph S8, relaxed in r2SCAN+rVV10
  FREE ENERGIE OF THE ION-ELECTRON SYSTEM (eV)
  ---------------------------------------------------
  free  energy   TOTEN  =      -607.57062343 eV
  energy  without entropy=     -607.57062343  energy(sigma->0) =     -607.57062343
  in kB      -1.51913    -0.58919    -0.73768     0.01621     0.02435     0.03182
  external pressure =       -0.95 kB  Pullay stress =        0.00 kB
 VOLUME and BASIS-vectors are now :
 -----------------------------------------------------------------------------
  energy-cutoff  :      600.00
  volume of cell :     1252.39
      direct lattice vectors                 reciprocal lattice vectors
     7.509738653 -0.004215667 -0.010847514     0.133160345 -0.028531242  0.011031747
     2.357549461 11.001352342 -0.004519241     0.000001200  0.090883491 -0.034489185
    -0.023275020  5.751748964 15.156606395     0.000095303  0.000006679  0.065975442
  length of vectors
     7.509747671 11.251124976 16.211288514     0.136628726  0.097207576  0.065975511

VASP's OUTCAR for Al2O3, relaxed in r2SCAN+D3(BJ)
  FREE ENERGIE OF THE ION-ELECTRON SYSTEM (eV)
  ---------------------------------------------------
  free  energy   TOTEN  =       -97.45329250 eV
  energy  without entropy=      -97.45329250  energy(sigma->0) =      -97.45329250
 Edisp (eV)   -1.12907
  in kB      -2.10166    -2.10166    -2.15412    -0.00000     0.00000     0.00000
  external pressure =       -2.12 kB  Pullay stress =        0.00 kB
 VOLUME and BASIS-vectors are now :
 -----------------------------------------------------------------------------
  energy-cutoff  :      600.00
  volume of cell :       84.09
      direct lattice vectors                 reciprocal lattice vectors
    -2.371651708  4.107821256 -0.000000000    -0.210823536  0.121719025 -0.154469404
     2.371651708  4.107821256 -0.000000000     0.210823536  0.121719025  0.077234702
     2.371651708 -1.369273752 -4.315849294    -0.000000000 -0.000000000 -0.231704105
  length of vectors
     4.743303416  4.743303416  5.111379223     0.288310391  0.255396327  0.231704105

VASP's OUTCAR for Al2O3, relaxed in r2SCAN+D4
  FREE ENERGIE OF THE ION-ELECTRON SYSTEM (eV)
  ---------------------------------------------------
  free  energy   TOTEN  =       -97.36497767 eV
  energy  without entropy=      -97.36497767  energy(sigma->0) =      -97.36497767
  Edisp (eV):   -1.03936
  in kB      -2.09820    -2.09820    -2.16149    -0.00000     0.00000     0.00000
  external pressure =       -2.12 kB  Pullay stress =        0.00 kB
 VOLUME and BASIS-vectors are now :
 -----------------------------------------------------------------------------
  energy-cutoff  :      600.00
  volume of cell :       84.21
      direct lattice vectors                 reciprocal lattice vectors
    -2.372685178  4.109611279 -0.000000000    -0.210731708  0.121666008 -0.154395262
     2.372685178  4.109611279 -0.000000000     0.210731708  0.121666008  0.077197631
     2.372685178 -1.369870426 -4.317921807    -0.000000000 -0.000000000 -0.231592892
  length of vectors
     4.745370357  4.745370357  5.113768539     0.288181136  0.255284047  0.231592892

VASP's OUTCAR for Al2O3, relaxed in r2SCAN+rVV10
  FREE ENERGIE OF THE ION-ELECTRON SYSTEM (eV)
  ---------------------------------------------------
  free  energy   TOTEN  =       -95.10551052 eV
  energy  without entropy=      -95.10551052  energy(sigma->0) =      -95.10551052
  in kB      -1.94552    -1.94552    -2.14434    -0.00000    -0.00000    -0.00000
  external pressure =       -2.01 kB  Pullay stress =        0.00 kB
 VOLUME and BASIS-vectors are now :
 -----------------------------------------------------------------------------
  energy-cutoff  :      600.00
  volume of cell :       84.43
      direct lattice vectors                 reciprocal lattice vectors
    -4.749749858  0.000000000 -0.000000000    -0.210537403 -0.121553826  0.154278075
     2.374874929 -4.113404039 -0.000000000    -0.000000000 -0.243107653  0.077139037
     2.374874929  1.371134680  4.321201621    -0.000000000 -0.000000000  0.231417112
  length of vectors
     4.749749858  4.749749858  5.117892602     0.287928906  0.255052469  0.231417112

VASP's OUTCAR for CaS, relaxed in r2SCAN+D3(BJ)
  FREE ENERGIE OF THE ION-ELECTRON SYSTEM (eV)
  ---------------------------------------------------
  free  energy   TOTEN  =       -25.22324324 eV
  energy  without entropy=      -25.22324324  energy(sigma->0) =      -25.22324324
 Edisp (eV)   -0.32375
  in kB      -0.72035    -0.72035    -0.72035    -0.00000     0.00000    -0.00000
  external pressure =       -0.72 kB  Pullay stress =        0.00 kB
 VOLUME and BASIS-vectors are now :
 -----------------------------------------------------------------------------
  energy-cutoff  :      600.00
  volume of cell :       45.28
      direct lattice vectors                 reciprocal lattice vectors
    -0.000000000  2.828969269  2.828969269    -0.176742818  0.176742818  0.176742818
     2.828969269 -0.000000000  2.828969269     0.176742818 -0.176742818  0.176742818
     2.828969269  2.828969269 -0.000000000     0.176742818  0.176742818 -0.176742818
  length of vectors
     4.000766707  4.000766707  4.000766707     0.306127540  0.306127540  0.306127540

VASP's OUTCAR for CaS, relaxed in r2SCAN+D4
  FREE ENERGIE OF THE ION-ELECTRON SYSTEM (eV)
  ---------------------------------------------------
  free  energy   TOTEN  =       -25.06801040 eV
  energy  without entropy=      -25.06801040  energy(sigma->0) =      -25.06801040
  Edisp (eV):   -0.16627
  in kB      -0.65215    -0.65215    -0.65215    -0.00000    -0.00000    -0.00000
  external pressure =       -0.65 kB  Pullay stress =        0.00 kB
 VOLUME and BASIS-vectors are now :
 -----------------------------------------------------------------------------
  energy-cutoff  :      600.00
  volume of cell :       45.70
      direct lattice vectors                 reciprocal lattice vectors
     0.000000000  2.837664052  2.837664052    -0.176201267  0.176201267  0.176201267
     2.837664052 -0.000000000  2.837664052     0.176201267 -0.176201267  0.176201267
     2.837664052  2.837664052 -0.000000000     0.176201267  0.176201267 -0.176201267
  length of vectors
     4.013062988  4.013062988  4.013062988     0.305189546  0.305189546  0.305189546

VASP's OUTCAR for CaS, relaxed in r2SCAN+rVV10
  FREE ENERGIE OF THE ION-ELECTRON SYSTEM (eV)
  ---------------------------------------------------
  free  energy   TOTEN  =       -24.49344925 eV
  energy  without entropy=      -24.49344925  energy(sigma->0) =      -24.49344925
  in kB      -0.64938    -0.64938    -0.64938    -0.00000    -0.00000     0.00000
  external pressure =       -0.65 kB  Pullay stress =        0.00 kB
 VOLUME and BASIS-vectors are now :
 -----------------------------------------------------------------------------
  energy-cutoff  :      600.00
  volume of cell :       45.60
      direct lattice vectors                 reciprocal lattice vectors
     0.000000000  2.835527396  2.835527396    -0.176334040  0.176334040  0.176334040
     2.835527396  0.000000000  2.835527396     0.176334040 -0.176334040  0.176334040
     2.835527396  2.835527396 -0.000000000     0.176334040  0.176334040 -0.176334040
  length of vectors
     4.010041299  4.010041299  4.010041299     0.305419516  0.305419516  0.305419516

VASP's OUTCAR for CaAl2S4, relaxed in r2SCAN+D3(BJ)
  FREE ENERGIE OF THE ION-ELECTRON SYSTEM (eV)
  ---------------------------------------------------
  free  energy   TOTEN  =      -559.43797482 eV
  energy  without entropy=     -559.43797482  energy(sigma->0) =     -559.43797482
 Edisp (eV)   -7.84376
  in kB      -0.20962    -0.15217    -0.16761    -0.00000     0.00000     0.00000
  external pressure =       -0.18 kB  Pullay stress =        0.00 kB
 VOLUME and BASIS-vectors are now :
 -----------------------------------------------------------------------------
  energy-cutoff  :      600.00
  volume of cell :     1198.16
      direct lattice vectors                 reciprocal lattice vectors
     6.009423049  9.961359949 -0.000000000     0.083202663  0.050193950 -0.049961814
    -6.009423049  9.961359949 -0.000000000    -0.083202663  0.050193950  0.049961814
     6.009423049 -0.000000000 10.007643016     0.000000000  0.000000000  0.099923628
  length of vectors
    11.633651938 11.633651938 11.673306477     0.109262521  0.109262521  0.099923628

VASP's OUTCAR for CaAl2S4, relaxed in r2SCAN+D4
  FREE ENERGIE OF THE ION-ELECTRON SYSTEM (eV)
  ---------------------------------------------------
  free  energy   TOTEN  =      -557.81970602 eV
  energy  without entropy=     -557.81970602  energy(sigma->0) =     -557.81970602
  Edisp (eV):   -6.18596
  in kB      -0.17747    -0.12111    -0.08101     0.00000     0.00000     0.00000
  external pressure =       -0.13 kB  Pullay stress =        0.00 kB
 VOLUME and BASIS-vectors are now :
 -----------------------------------------------------------------------------
  energy-cutoff  :      600.00
  volume of cell :     1204.98
      direct lattice vectors                 reciprocal lattice vectors
     6.017157613  9.979498220 -0.000000000     0.083095713  0.050102719 -0.049833287
    -6.017157613  9.979498220 -0.000000000    -0.083095713  0.050102719  0.049833287
     6.017157613 -0.000000000 10.033454051     0.000000000  0.000000000  0.099666575
  length of vectors
    11.653178557 11.653178557 11.699418188     0.109080413  0.109080413  0.099666575

VASP's OUTCAR for CaAl2S4, relaxed in r2SCAN+rVV10
  FREE ENERGIE OF THE ION-ELECTRON SYSTEM (eV)
  ---------------------------------------------------
  free  energy   TOTEN  =      -543.14102776 eV
  energy  without entropy=     -543.14102776  energy(sigma->0) =     -543.14102776
  in kB      -0.19949    -0.33342    -0.43425     0.00000    -0.00000     0.00000
  external pressure =       -0.32 kB  Pullay stress =        0.00 kB
 VOLUME and BASIS-vectors are now :
 -----------------------------------------------------------------------------
  energy-cutoff  :      600.00
  volume of cell :     1205.52
      direct lattice vectors                 reciprocal lattice vectors
     6.019700197  9.981543657  0.000000000     0.083060615  0.050092452 -0.049842415
    -6.019700197  9.981543657  0.000000000    -0.083060615  0.050092452  0.049842415
     6.019700197  0.000000000 10.031616614     0.000000000 -0.000000000  0.099684830
  length of vectors
    11.656243144 11.656243144 11.699150497     0.109053133  0.109053133  0.099684830

VASP's OUTCAR for CaCl2, relaxed in r2SCAN+D3(BJ)
  FREE ENERGIE OF THE ION-ELECTRON SYSTEM (eV)
  ---------------------------------------------------
  free  energy   TOTEN  =      -260.62840161 eV
  energy  without entropy=     -260.62840161  energy(sigma->0) =     -260.62840161
 Edisp (eV)   -2.79509
  in kB      -0.95908    -0.33860    -0.32678     0.00000     0.00000    -0.00000
  external pressure =       -0.54 kB  Pullay stress =        0.00 kB
 VOLUME and BASIS-vectors are now :
 -----------------------------------------------------------------------------
  energy-cutoff  :      600.00
  volume of cell :      588.03
      direct lattice vectors                 reciprocal lattice vectors
    -6.627046610  0.000000000  0.000000000    -0.150896781 -0.000000000 -0.000000000
     0.000000000  0.000000000 -6.862428416    -0.000000000 -0.000000000 -0.145721010
     0.000000000-12.930162388  0.000000000    -0.000000000 -0.077338549 -0.000000000
  length of vectors
     6.627046610  6.862428416 12.930162388     0.150896781  0.145721010  0.077338549

VASP's OUTCAR for CaCl2, relaxed in r2SCAN+D4
  FREE ENERGIE OF THE ION-ELECTRON SYSTEM (eV)
  ---------------------------------------------------
  free  energy   TOTEN  =      -259.86462209 eV
  energy  without entropy=     -259.86462209  energy(sigma->0) =     -259.86462209
  Edisp (eV):   -2.01509
  in kB      -1.02317    -0.42116    -0.41651     0.00000     0.00000     0.00000
  external pressure =       -0.62 kB  Pullay stress =        0.00 kB
 VOLUME and BASIS-vectors are now :
 -----------------------------------------------------------------------------
  energy-cutoff  :      600.00
  volume of cell :      592.14
      direct lattice vectors                 reciprocal lattice vectors
    -6.642864793  0.000000000  0.000000000    -0.150537461  0.000000000  0.000000000
     0.000000000  0.000000000 -6.870879733     0.000000000  0.000000000 -0.145541770
     0.000000000-12.973526100  0.000000000     0.000000000 -0.077080047  0.000000000
  length of vectors
     6.642864793  6.870879733 12.973526100     0.150537461  0.145541770  0.077080047

VASP's OUTCAR for CaCl2, relaxed in r2SCAN+rVV10
  FREE ENERGIE OF THE ION-ELECTRON SYSTEM (eV)
  ---------------------------------------------------
  free  energy   TOTEN  =      -252.37476036 eV
  energy  without entropy=     -252.37476036  energy(sigma->0) =     -252.37476036
  in kB      -1.78635    -1.23322    -0.61836     0.00000     0.00000     0.00000
  external pressure =       -1.21 kB  Pullay stress =        0.00 kB
 VOLUME and BASIS-vectors are now :
 -----------------------------------------------------------------------------
  energy-cutoff  :      600.00
  volume of cell :      587.83
      direct lattice vectors                 reciprocal lattice vectors
    -6.626881663  0.000000000  0.000000000    -0.150900537 -0.000000000 -0.000000000
     0.000000000  0.000000000 -6.866565576    -0.000000000 -0.000000000 -0.145633212
     0.000000000-12.918161315  0.000000000    -0.000000000 -0.077410397 -0.000000000
  length of vectors
     6.626881663  6.866565576 12.918161315     0.150900537  0.145633212  0.077410397
